# Inelastic neutron scattering: SrCoCu3O4, polymorph F1

The nominal charges in SrCoCu3O4 are Sr +2, Co +3, Cu +1 and O -2.

Inelastic neutron scattering of polymorph F1: peaks of a powder's coherent one-phonon spectrum at 20 K, from the learned potential's phonons, averaged over Q from 2 to 10 1/Å
Polymorph F1's values are those of ordering F1-1 (C2/c, 18 atoms) alone. It stands for 100% of the weight at 300 K, which is its own and that of any other orderings that weren't calculated and are assigned to it. It is periodic, so disorder among the sites isn't included.
A peak is a bin, 1.02 meV wide, that stands over three combined standard errors above the dip between it and any higher one. The search starts after the first bin that lies wholly above 0.1 THz, and at most the ten highest are listed.
| Energy (meV) | THz | S (fm² per meV and atom) | Standard error of S over ten batches of directions |
| --- | --- | --- | --- |
| 6.6 | 1.60 | 0.1275 | ±0.0050 |
| 12.8 | 3.09 | 0.1740 | ±0.0057 |
| 14.8 | 3.58 | 0.1637 | ±0.0038 |
| 22.0 | 5.31 | 0.0717 | ±0.0013 |
| 26.0 | 6.30 | 0.0488 | ±0.0016 |
| 37.3 | 9.01 | 0.0808 | ±0.0029 |
| 49.5 | 11.97 | 0.0605 | ±0.0022 |
| 51.6 | 12.47 | 0.0706 | ±0.0017 |
| 65.9 | 15.92 | 0.0596 | ±0.0014 |
| 74.0 | 17.90 | 0.0359 | ±0.0012 |

Limits and warnings
The bars cover the sampling alone. Incoherent scattering, absorption, scattering by several phonons and the modes' widths are left out, as is which Q and E an instrument can reach.
No separate long-range electric term is added to the phonons, so the splitting of longitudinal from transverse optical modes is missing at Γ and rough near it.
The potential has no spins, and magnetic scattering is left out.

Wall time and hardware
The phonons, the pair distributions and the neutron spectra together, in the learned potential, for F1 (18 atoms in the cell): 32 s on one H100 and 20 CPU cores, both shared with up to five other calculations.
